# Local structure and the atoms' vibrations: In2Ni3Si3, polymorph S8

The nominal charges in In2Ni3Si3 are In +3, Ni +2 and Si -4.

Local structure and the atoms' vibrations of polymorph S8: near contacts, from the learned potential's harmonic phonons
| Pair | Contacts in the primitive cell | Mean length (Å) | Static variance (Å²) | Thermal σ² at 20 K (Å²) | At 300 K | Range of lengths (Å) | Range of σ² at 300 K |
| --- | --- | --- | --- | --- | --- | --- | --- |
| Si–Si | 16 | 2.673 | 0.0083 | 0.0045 | 0.0097 | 2.568 to 2.841 | 0.0069 to 0.0219 |
| Si–Ni from 2.29 Å | 64 | 2.362 | 0.0019 | 0.0032 | 0.0064 | 2.290 to 2.447 | 0.0048 to 0.0083 |
| Si–Ni from 2.71 Å | 4 | 2.777 | 0.0065 | 0.0066 | 0.0267 | 2.709 to 2.911 | 0.0230 to 0.0296 |
| In–Si from 2.71 Å | 13 | 2.891 | 0.0113 | 0.0035 | 0.0100 | 2.713 to 3.056 | 0.0071 to 0.0121 |
| In–Si from 3.45 Å | 3 | 3.473 | 0.0003 | 0.0038 | 0.0132 | 3.448 to 3.488 | 0.0105 to 0.0147 |
| Ni–Ni | 20 | 2.504 | 0.0061 | 0.0025 | 0.0055 | 2.362 to 2.607 | 0.0031 to 0.0077 |
| In–Ni | 15 | 2.795 | 0.0052 | 0.0033 | 0.0133 | 2.690 to 2.928 | 0.0084 to 0.0234 |
| In–In from 2.96 Å | 24 | 3.145 | 0.0247 | 0.0036 | 0.0219 | 2.956 to 3.520 | 0.0084 to 0.0595 |
| In–In from 3.74 Å | 8 | 3.742 | 0.0000 | 0.0059 | 0.0534 | 3.742 to 3.742 | 0.0175 to 0.1072 |

The atoms' vibrations in S8, where β is the reduced partition function ratio for a nominal isotope one unit heavier than the element's mean mass
| Element | Kinetic energy at 300 K (meV) | Mean force constant (N/m) | 1000 ln β per mass unit at 300 K | At 600 K |
| --- | --- | --- | --- | --- |
| Si | 45.21 | 149 | 8.56 | 2.21 |
| Ni | 42.06 | 157 | 2.13 | 0.54 |
| In | 39.54 | 69 | 0.25 | 0.06 |

Limits and warnings
The motion is harmonic, so the peaks are symmetric. These values have no error bar of their own.
With the force constants interpolated between the supercell's own wave vectors, S8 has imaginary modes down to 0.33i THz, which are left out of any sum that meets them. At q = (1/2, 1/2, 0) in the conventional cell's reciprocal axes, interpolation gives 0.33i THz, and a supercell that holds that wave vector gives 0.32i THz. So the structure may distort when cold, and values that hang on the lowest modes are unsure.
For In in S8 48% of the rms force isn't harmonic at 600 K, so that element's motion is rough from there.
No separate long-range electric term is added to the phonons, so the splitting of longitudinal from transverse optical modes is missing at Γ and rough near it.
Neutrons are strongly absorbed by natural In, and that absorption is left out.

Wall time and hardware
The phonons, the pair distributions and the neutron spectra together, in the learned potential, for S8 (32 atoms in the cell): 62 s on one H100 and 20 CPU cores, both shared with up to five other calculations.
